# Powder patterns and thermal motion: SiMo3H22, polymorph S8

DFT here is VASP in r²SCAN+rVV10.

The nominal charges in SiMo3H22 are Si +4, Mo +6 and H -1.

Conventional cell of polymorph S8 in DFT, without thermal expansion
| Space group | a (Å) | b | c | α (°) | β | γ |
| --- | --- | --- | --- | --- | --- | --- |
| P1 | 2.934 | 5.053 | 40.609 | 90.8 | 91.5 | 90.0 |

Its highest X-ray peaks from 2θ = 3.1° to 70°, simulated for a wavelength of 1.5406 Å and lines 0.12° wide, each given by the reflection that adds the most at its top
| h k l | d (Å) | 2θ (°) | Peak's height (highest = 100) |
| --- | --- | --- | --- |
| 0 0 2 | 20.295 | 4.35 | 100 |
| 0 0 3 | 13.530 | 6.53 | 21 |
| 0 0 4 | 10.148 | 8.71 | 3 |
| 0 0 16 | 2.537 | 35.35 | 2 |
| 0 2 0 | 2.526 | 35.51 | 2 |
| 0 0 18 | 2.255 | 39.95 | 2 |

Limits and warnings
Texture, absorption, anomalous scattering and diffuse scattering are left out.
The peaks' angles have no error bar, since the learned potential's relaxed structure is too far from DFT's for their lines to be compared.
No thermal factors or expansion could be calculated for S8, since too many of its interpolated phonons in the learned potential are imaginary.
Ordinary hydrogen gives neutrons a large incoherent background, and the deuteride's strengths would differ.
